# Searches of neighbouring compositions: PtPb3Cl10

DFT here is VASP in r²SCAN+rVV10. “The potential” is a learned interatomic potential.

PbCl4, as DFT relaxed it:
P1; a 4.680, b 7.370, c 15.544, α 92.6, β 90.1, γ 90.1
Pb 0.909 0.002 0.280
Pb 0.915 0.544 0.671
Pb 0.419 0.486 0.379
Pb 0.401 0.008 0.570
Cl 0.508 0.717 0.156
Cl 0.916 0.132 0.669
Cl 0.604 0.399 0.871
Cl 0.720 0.880 0.946
Cl 0.412 0.228 0.236
Cl 0.913 0.747 0.526
Cl 0.307 0.280 0.792
Cl 0.412 0.888 0.379
Cl 0.137 0.313 0.013
Cl 0.413 0.779 0.714
Cl 0.023 0.837 0.855
Cl 0.819 0.271 0.097
Cl 0.910 0.591 0.282
Cl 0.412 0.411 0.571
Cl 0.199 0.825 0.082
Cl 0.912 0.232 0.426
Pb has 6 or 7 Cl at 2.76–3.31 Å; Cl–Cl contacts of 2.01–2.03 Å.

The relaxation of PbCl4 on the coarser k-mesh, printed by the script:
step   energy/eV  volume/Å³  force/(eV/Å)  pressure/GPa  cycles
   1  -332.38415    548.327          0.33         0.711       9
   2  -332.39431    537.412        0.3409         1.029      10
   3  -332.47015    535.989        0.2156         0.632      11
   4  -332.49517     535.43        0.1245         0.135      11
   5  -332.49698    535.532        0.2042        -0.182      11
   6  -332.50242      538.4        0.1036        -0.006      10
   7  -332.50494    535.614        0.1823        -0.001      10
   8  -332.50988    534.981        0.0849         0.092      11
   9  -332.51183    535.399         0.094         0.052      10
  10  -332.51393     535.41        0.0391         0.075      11
  11  -332.51426    535.031        0.0579         0.054      11
  12  -332.51491     535.65        0.0186         0.053      12

VASP's OSZICAR for PbCl4, on the final 5×3×2 k-mesh:
       N       E                     dE             d eps       ncg     rms          rms(c)
DAV:   1    -0.332520275205E+03   -0.33252E+03   -0.33207E+00  4296   0.116E+01    0.246E+00
DAV:   2    -0.332520474764E+03   -0.19956E-03   -0.29492E-01  5984   0.341E+00    0.189E+00
DAV:   3    -0.332512153005E+03    0.83218E-02   -0.59983E-02  5776   0.154E+00    0.568E-01
DAV:   4    -0.332515166403E+03   -0.30134E-02   -0.29716E-02  5136   0.584E-01    0.277E-01
DAV:   5    -0.332514801117E+03    0.36529E-03   -0.18017E-03  5832   0.163E-01    0.151E-01
DAV:   6    -0.332514620463E+03    0.18065E-03   -0.65749E-04  5840   0.130E-01    0.573E-02
DAV:   7    -0.332514629077E+03   -0.86138E-05   -0.20676E-04  4744   0.505E-02    0.291E-02
DAV:   8    -0.332514625536E+03    0.35406E-05   -0.81655E-06  2360   0.198E-02
   1 F= -.33251463E+03 E0= -.33251463E+03  d E =-.464145E-41

Pt2Pb3Cl10, as DFT relaxed it:
P-1; a 7.923, b 8.909, c 11.157, α 91.2, β 92.1, γ 102.9
Pt 2i 0.410 0.680 0.967
Pt 2i 0.086 0.833 0.540
Pb 2i 0.927 0.367 0.744
Pb 2i 0.770 0.066 0.098
Pb 2i 0.581 0.715 0.615
Cl 2i 0.628 0.856 0.881
Cl 2i 0.834 0.737 0.426
Cl 2i 0.340 0.934 0.646
Cl 2i 0.208 0.496 0.057
Cl 2i 0.959 0.734 0.713
Cl 2i 0.496 0.795 0.151
Cl 2i 0.324 0.552 0.784
Cl 2i 0.215 0.933 0.369
Cl 2i 0.008 0.156 0.907
Cl 2i 0.630 0.409 0.589
Pt has 4 Cl at 2.28–2.32 Å; Pb has 7 or 8 Cl at 2.81–3.39 Å.

The relaxation of Pt2Pb3Cl10 on the coarser k-mesh, printed by the script:
step   energy/eV  volume/Å³  force/(eV/Å)  pressure/GPa  cycles
   1  -684.76664    753.045        0.1453         1.051       9
   2  -684.79085      768.2        0.1392         0.437      13
   3  -684.82405    766.655        0.0208          0.07      11

VASP's OSZICAR for Pt2Pb3Cl10, on the final 3×3×2 k-mesh:
       N       E                     dE             d eps       ncg     rms          rms(c)
DAV:   1    -0.684795594483E+03   -0.68480E+03   -0.56031E+00  4530   0.116E+01    0.129E+01
DAV:   2    -0.684820156258E+03   -0.24562E-01   -0.44581E-01  6720   0.316E+00    0.274E+00
DAV:   3    -0.684823333758E+03   -0.31775E-02   -0.21987E-02  6120   0.697E-01    0.157E+00
DAV:   4    -0.684825377648E+03   -0.20439E-02   -0.96017E-03  4905   0.436E-01    0.239E-01
DAV:   5    -0.684825538287E+03   -0.16064E-03   -0.19587E-03  6360   0.181E-01    0.222E-01
DAV:   6    -0.684825536734E+03    0.15521E-05   -0.17642E-04  5730   0.550E-02    0.143E-01
DAV:   7    -0.684825547166E+03   -0.10431E-04   -0.60405E-05  4590   0.252E-02    0.610E-02
DAV:   8    -0.684825551146E+03   -0.39801E-05   -0.57951E-06  2400   0.166E-02
   1 F= -.68482555E+03 E0= -.68482555E+03  d E =-.555793-122

PbCl3, as DFT relaxed it:
P1; a 4.547, b 7.593, c 12.541, α 89.8, β 81.5, γ 90.0
Pb 0.712 0.029 0.374
Pb 0.904 0.507 0.888
Pb 0.368 0.991 0.008
Pb 0.271 0.498 0.252
Cl 0.360 0.386 0.008
Cl 0.264 0.897 0.252
Cl 0.564 0.123 0.655
Cl 0.902 0.770 0.653
Cl 0.189 0.259 0.430
Cl 0.250 0.729 0.533
Cl 0.491 0.381 0.682
Cl 0.838 0.724 0.067
Cl 0.429 0.748 0.833
Cl 0.917 0.106 0.885
Cl 0.714 0.613 0.373
Cl 0.784 0.237 0.194
Pb has 6 or 7 Cl at 2.73–3.16 Å; Cl–Cl contacts of 2.00–2.04 Å.

The relaxation of PbCl3 on the coarser k-mesh, printed by the script:
step   energy/eV  volume/Å³  force/(eV/Å)  pressure/GPa  cycles
   1  -308.74068    430.228        0.3843         0.918       9
   2  -308.73856    421.657        0.3589         1.291      10
   3  -308.80085    428.231        0.1319         0.391      10
   4  -308.80954    428.441        0.0757         0.032      11
   5  -308.80909    427.999          0.07         0.069      11
   6  -308.81004    427.842        0.0307         0.073      11
   7  -308.81002    428.054        0.0336         0.085      13
   8  -308.81015    428.172        0.0151         0.068      13

VASP's OSZICAR for PbCl3, on the final 5×3×2 k-mesh:
       N       E                     dE             d eps       ncg     rms          rms(c)
DAV:   1    -0.308805840811E+03   -0.30881E+03   -0.27553E+00  3744   0.123E+01    0.221E+00
DAV:   2    -0.308809342596E+03   -0.35018E-02   -0.20665E-01  5160   0.351E+00    0.165E+00
DAV:   3    -0.308810468211E+03   -0.11256E-02   -0.45938E-02  4632   0.143E+00    0.275E-01
DAV:   4    -0.308810104982E+03    0.36323E-03   -0.85017E-03  4664   0.535E-01    0.192E-01
DAV:   5    -0.308810099063E+03    0.59187E-05   -0.13167E-03  5112   0.142E-01    0.101E-01
DAV:   6    -0.308810104003E+03   -0.49397E-05   -0.11766E-04  4584   0.774E-02    0.597E-02
DAV:   7    -0.308810097153E+03    0.68502E-05   -0.73773E-05  4528   0.575E-02    0.174E-02
DAV:   8    -0.308810098060E+03   -0.90677E-06   -0.30687E-05  3528   0.273E-02
   1 F= -.30881010E+03 E0= -.30881010E+03  d E =-.217062E-30

Cl, as DFT relaxed it:
Cmce; a 6.240, b 4.033, c 8.147, α 90.0, β 90.0, γ 90.0
Cl 8f 0.500 0.624 0.607
Cl–Cl contacts of 2.01 Å.

The relaxation of Cl on the coarser k-mesh, printed by the script:
step  energy/eV  volume/Å³  force/(eV/Å)  pressure/GPa  cycles
   1  -23.66124    116.635        0.1035        -0.863       8
   2  -23.67282    114.316        0.1078        -0.774       8
   3  -23.70337    108.777        0.0908        -0.521      10
   4  -23.72054    104.015        0.0641        -0.187       9
   5  -23.72229    101.725        0.0062         0.141       8
   6  -23.72254    102.508        0.0015         0.087      10

VASP's OSZICAR for Cl, on the final 10×10×4 k-mesh:
       N       E                     dE             d eps       ncg     rms          rms(c)
DAV:   1    -0.237253944189E+02   -0.23725E+02   -0.67820E-01  6000   0.501E+00    0.147E+00
DAV:   2    -0.237228000287E+02    0.25944E-02   -0.18889E-02  8064   0.642E-01    0.880E-01
DAV:   3    -0.237225814070E+02    0.21862E-03   -0.40294E-03  7056   0.298E-01    0.807E-02
DAV:   4    -0.237225615323E+02    0.19875E-04   -0.32516E-04  7432   0.835E-02    0.336E-02
DAV:   5    -0.237225591370E+02    0.23953E-05   -0.34981E-05  7760   0.255E-02    0.234E-02
DAV:   6    -0.237225604274E+02   -0.12905E-05   -0.30189E-06  7432   0.113E-02    0.835E-03
DAV:   7    -0.237225612023E+02   -0.77481E-06   -0.10991E-06  4928   0.477E-03
   1 F= -.23722561E+02 E0= -.23722561E+02  d E =-.121324E-14

The lowest of them:
R-3m; a 3.541, b 3.541, c 21.170, α 90.0, β 90.0, γ 120.0
Pt 6c 0.000 0.000 0.869
Cl 6c 0.667 0.333 0.934
Pt has 3 Cl at 2.46 Å; Pt–Pt contacts of 2.54 Å.

The lowest of them:
P-1; a 6.359, b 6.726, c 6.731, α 72.6, β 76.3, γ 89.7
Pt 2i 0.061 0.517 0.763
Pt 2i 0.490 0.263 0.060
Cl 2i 0.174 0.228 0.322
Cl 2i 0.673 0.220 0.324
Cl 2i 0.308 0.268 0.802
Cl 2i 0.806 0.255 0.812
Pt has 4 Cl at 2.29–2.30 Å.

The lowest of them:
Pca21; a 13.695, b 5.761, c 5.983, α 90.0, β 90.0, γ 90.0
Pt 4a 0.688 0.745 0.244
Cl 4a 0.311 0.028 0.063
Cl 4a 0.571 0.970 0.087
Cl 4a 0.311 0.483 0.425
Cl 4a 0.572 0.518 0.401
Pt has 6 Cl at 2.26–2.39 Å.

The lowest states of the two searches for Pt2PbCl6, in the potential:
group  atoms  Å³/atom  meV/atom
P21       18    23.23       0.0
P21       18    23.23       0.0
C2/m       9    23.92       1.5
C2/m       9    23.92       1.5
Pmmn      18    23.94       1.7
P21/m     18    23.94       1.7
P21/m     18    23.96       2.3
P21/m     18    23.96       2.3
P1        27    23.93       3.3
Immm       9    24.01       3.3
Immm       9    24.01       3.3
P-1       54    23.94       4.1

The lowest of them:
P21; a 6.582, b 3.829, c 16.680, α 90.0, β 95.9, γ 90.0
Pt 2a 0.584 0.084 0.327
Pt 2a 0.749 0.835 0.000
Pb 2a 0.087 0.583 0.327
Cl 2a 0.857 0.083 0.425
Cl 2a 0.360 0.084 0.423
Cl 2a 0.809 0.080 0.231
Cl 2a 0.312 0.088 0.230
Cl 2a 0.021 0.585 0.079
Cl 2a 0.521 0.584 0.079
Pt has 4 Cl at 2.29–2.32 Å; Pb has 8 Cl at 2.98–3.02 Å.

The lowest of them:
P-1; a 7.048, b 7.356, c 11.491, α 106.0, β 96.7, γ 102.9
Pt 1a 0.000 0.000 0.000
Pt 2i 0.688 0.001 0.263
Pt 1g 0.000 0.500 0.500
Pb 2i 0.189 0.623 0.219
Cl 2i 0.018 0.005 0.800
Cl 2i 0.414 0.006 0.348
Cl 2i 0.180 0.769 0.986
Cl 2i 0.732 0.542 0.595
Cl 2i 0.290 0.249 0.079
Cl 2i 0.415 0.332 0.801
Cl 2i 0.987 0.220 0.556
Cl 2i 0.773 0.337 0.315
Pt has 4 or 6 Cl at 2.26–2.34 Å; Pb has 6 Cl at 2.78–3.14 Å.

The lowest states of the two searches for Pt2Pb3Cl10, in the potential:
group  atoms  Å³/atom  meV/atom
P-1       30    25.10       0.0
P1        15    26.16       3.3
P1        15    26.17       3.3
P-1       30    25.39       4.6
P-1       30    25.37       6.9
P-1       15    25.81       8.3
P1        15    26.09      10.0
C2        15    26.76      10.3
P-1       30    25.77      12.0
P-1       30    25.76      12.0
C2        15    25.69      12.1
P1        45    25.94      13.4

The lowest of them:
P-1; a 7.852, b 8.868, c 11.097, α 91.6, β 91.8, γ 102.7
Pt 2i 0.410 0.678 0.967
Pt 2i 0.086 0.834 0.540
Pb 2i 0.926 0.366 0.747
Pb 2i 0.767 0.061 0.101
Pb 2i 0.582 0.714 0.614
Cl 2i 0.624 0.860 0.882
Cl 2i 0.834 0.736 0.425
Cl 2i 0.341 0.935 0.646
Cl 2i 0.210 0.493 0.056
Cl 2i 0.959 0.736 0.715
Cl 2i 0.496 0.790 0.152
Cl 2i 0.322 0.555 0.781
Cl 2i 0.216 0.930 0.368
Cl 2i 0.006 0.157 0.909
Cl 2i 0.635 0.411 0.586
Pt has 4 Cl at 2.28–2.31 Å; Pb has 7 or 8 Cl at 2.77–3.31 Å.

The lowest states of the two searches for PbCl3, in the potential:
group  atoms  Å³/atom  meV/atom
P1        16    26.89       0.0
Cc        16    27.69       1.1
P21       16    28.09       2.2
P-1       16    27.94       3.7
P-1       16    27.94       3.7
P1        32    28.16       9.5
P1        16    28.28      12.3
P1        16    28.10      12.5
P-1       16    28.07      12.7
P-1       16    27.88      12.9
P1        16    27.19      13.0
P21/m     16    28.50      13.0

The lowest of them:
P1; a 4.489, b 7.617, c 12.707, α 90.1, β 98.0, γ 90.2
Pb 0.275 0.970 0.365
Pb 0.095 0.488 0.896
Pb 0.633 0.008 0.007
Pb 0.726 0.502 0.251
Cl 0.638 0.616 0.011
Cl 0.731 0.105 0.249
Cl 0.494 0.874 0.659
Cl 0.082 0.229 0.654
Cl 0.801 0.741 0.422
Cl 0.748 0.270 0.535
Cl 0.515 0.616 0.684
Cl 0.160 0.277 0.068
Cl 0.570 0.252 0.840
Cl 0.088 0.895 0.888
Cl 0.277 0.389 0.368
Cl 0.210 0.768 0.192
Pb has 6 or 7 Cl at 2.67–3.19 Å; Cl–Cl contacts of 1.99–2.00 Å.

The lowest states of the two searches for PbCl4, in the potential:
group  atoms  Å³/atom  meV/atom
P1        20    27.42       0.0
P1        20    27.46       0.5
Pc        20    27.54       0.5
P1        20    27.69       0.8
P1        20    27.76       1.5
P1        20    27.65       2.7
P1        20    28.05       3.3
P1        20    28.20       3.3
P21       20    27.63       4.1
P1        20    28.10       4.4
P1        20    27.53       4.4
P-1       20    28.17       4.7

The lowest of them:
P1; a 4.550, b 7.469, c 16.173, α 93.8, β 90.4, γ 90.0
Pb 0.917 0.015 0.708
Pb 0.910 0.461 0.342
Pb 0.420 0.529 0.621
Pb 0.407 0.000 0.430
Cl 0.501 0.289 0.845
Cl 0.912 0.873 0.337
Cl 0.576 0.543 0.132
Cl 0.721 0.089 0.056
Cl 0.421 0.791 0.753
Cl 0.913 0.270 0.477
Cl 0.314 0.696 0.206
Cl 0.416 0.130 0.617
Cl 0.129 0.679 0.986
Cl 0.407 0.223 0.297
Cl 0.011 0.134 0.148
Cl 0.832 0.728 0.899
Cl 0.915 0.428 0.713
Cl 0.411 0.603 0.432
Cl 0.214 0.164 0.914
Cl 0.914 0.784 0.572
Pb has 6 or 7 Cl at 2.69–3.13 Å; Cl–Cl contacts of 2.00 Å.
